# Carrier masses: ZnSb12O19, polymorph S153

The nominal charges in ZnSb12O19 are Zn +2, Sb +3 and O -2.

Band edges (VASP, r²SCAN without spin–orbit coupling; interpolated by BoltzTraP2)
| State | Share that it stands for at 300 K | k-points | Valence top (eV) | Conduction bottom (eV) | Gap (eV) | Fit's miss at held-out points (meV) |
| --- | --- | --- | --- | --- | --- | --- |
| S153 | 1.00 | 75 | 2.967 | 5.778 | 2.812 | 1.3 |

Effective masses at 300 K and a net doping of 10¹⁷ per cm³, in mₑ (BoltzTraP2; the conductivity mass is the harmonic mean of three perpendicular axes; k and [u v w], a lattice direction within 8°, refer to the cell that was run, which may be oblique and unlike the conventional one, and directions in round brackets are Cartesian in its frame; ± is the largest change with a tenth of the k-points left out)
| State | Carriers | Edge's character in the run that relaxed the cell | Edge at k | Valleys there, with spin | Band's width (eV) | Conductivity mass | Lightest | Heaviest | Density-of-states mass |
| --- | --- | --- | --- | --- | --- | --- | --- | --- | --- |
| S153 | holes | O p 59%, Sb p 18%, Sb s 18% | (0, 0, 0) | 2 | 0.16 | 3.89 ± 0.08 | 1.9 along [1 −1 0] | over 30 along [0 0 1] | 3.0 |
| S153 | electrons | Sb p 46%, O p 23%, Sb s 10% | (0.5, 0, 0) | 2 | 0.33 | 1.66 ± 0.01 | 0.86 along (−0.18, 0.98, 0.00) | over 30 along [0 0 1] | 1.7 |

The undoped crystal, with the gap for atoms at rest widened by 1.31 eV, as the dielectric-dependent hybrid of r²SCAN widens it
| State | T (K) | Gap (eV) | N_c (per cm³) | N_v (per cm³) | Carriers of each kind (per cm³) |
| --- | --- | --- | --- | --- | --- |
| S153 | 300 | 4.12 | 5.4×10¹⁹ | 1.3×10²⁰ | 2.1×10⁻¹⁵ |
| S153 | 600 | 4.12 | 1.3×10²⁰ | 4.2×10²⁰ | 1200 |
| S153 | 900 | 4.12 | 2.3×10²⁰ | 8.2×10²⁰ | 1.3×10⁹ |

The doped crystal at 300 K with one time between collisions (none for a conductivity mass over 3, and no Hall factor across an axis with such a mass)
| State | Carriers | Hall factor at 10¹⁷, for a field along the lightest, middle and heaviest axes |
| --- | --- | --- |
| S153 | electrons | none, none, 1.01 |

No mobility from the Boltzmann equation
For holes: The holes' conductivity mass is over 3 electron masses, so they would go only about an atomic spacing between collisions, and band transport doesn't describe them.
For electrons: It would need the static permittivity and the elastic constants of this cell from DFT.

Wall time and hardware
VASP, r²SCAN, the density and the bands at 75 k-points, with their fit; 64 atoms; 10282 s on 60 CPUs (AMD EPYC)
BoltzTraP2, four fits of the bands with their transport sums; 64 atoms; 8 s on 4 CPUs (AMD EPYC)
BoltzTraP2, one fit with the sums for the Hall factor; 64 atoms; 10 s on 16 CPUs (AMD EPYC)
